# Phonons of PbF4 in DFT: Hg2Ge3Ru3Pb4F44

Calculated with VASP (r²SCAN+rVV10) and phonopy.

## The displacements

| Run | Atom | Displacement (Å) | Energy above the undisplaced cell (meV) | Restoring force over displacement (eV/Å²) | Electronic steps |
| --- | --- | --- | --- | --- | --- |
| 1 | F 1 | −0.0149 −0.0000 −0.0134 | −3.81 | 10.205 | 8 |
| 2 | F 17 | −0.0087 0.0087 −0.0157 | −5.02 | 4.451 | 8 |
| 3 | Pb 65 | −0.0149 −0.0000 −0.0134 | 0.16 | 30.723 | 8 |
| 4 | F 1 | 0.0149 0.0000 0.0134 | −3.99 | 10.548 | 8 |
| 5 | F 17 | 0.0087 −0.0087 0.0157 | −5.02 | 4.458 | 8 |
| 6 | Pb 65 | 0.0149 0.0000 0.0134 | 0.16 | 30.717 | 8 |

## The run that the report quotes

```
DAV:   2    -0.123286524630E+04    0.15246E+00   -0.11051E+00  1496   0.471E+00    0.163E+00
DAV:   3    -0.123286151583E+04    0.37305E-02   -0.14723E-01  1456   0.183E+00    0.780E-01
DAV:   4    -0.123286236369E+04   -0.84786E-03   -0.17902E-02  1352   0.913E-01    0.232E-01
DAV:   5    -0.123286239936E+04   -0.35666E-04   -0.25269E-03  1488   0.261E-01    0.502E-02
DAV:   6    -0.123286243190E+04   -0.32547E-04   -0.37485E-04  1536   0.865E-02    0.234E-02
DAV:   7    -0.123286242971E+04    0.21882E-05   -0.49298E-05  1320   0.464E-02    0.789E-03
DAV:   8    -0.123286242903E+04    0.68254E-06   -0.30097E-06   608   0.133E-02
   1 F= -.12328624E+04 E0= -.12328624E+04  d E =-.643221E-18
```

```
  FREE ENERGIE OF THE ION-ELECTRON SYSTEM (eV)
  ---------------------------------------------------
  free  energy   TOTEN  =     -1232.86242903 eV

  energy  without entropy=    -1232.86242903  energy(sigma->0) =    -1232.86242903
 POSITION                                       TOTAL-FORCE (eV/Angst)
 -----------------------------------------------------------------------------------
     -0.00000      0.00000     13.47877        -0.008568     -0.000000     -0.284146
     -4.28244     -0.00000     -1.97336         0.007824      0.000000      0.013859
     -0.00000      0.00000      5.75271         0.001445      0.000000      0.009379
     -4.28244      0.00000      5.75271         0.005507     -0.000000     -0.001139
     -0.00000     -4.28244      5.75271        -0.000042     -0.001128      0.006451
     -4.28244     -4.28244      5.75271         0.001336     -0.002106      0.007025
     -0.00000      4.28244      5.75271        -0.000042      0.001128      0.006451
     -4.28244      4.28244      5.75271         0.001336      0.002106      0.007025
     -6.42366     -2.14122      1.88967         0.000734      0.001211      0.007179
     -2.14122     -2.14122      9.61574         0.001902      0.000070      0.009042
     -6.42366      6.42366      1.88967         0.004585     -0.006911      0.017954
     -2.14122     -2.14122      1.88967        -0.002954     -0.000459      0.002837
     -6.42366      2.14122      1.88967         0.000734     -0.001211      0.007179
     -2.14122      2.14122      9.61574         0.001902     -0.000070      0.009042
     -6.42366     -6.42366      1.88967         0.004585      0.006911      0.017954
     -2.14122      2.14122      1.88967        -0.002954      0.000459      0.002837
     -2.14122      0.00000      0.00000        -0.095456     -0.000000     -0.005111
     -6.42366      0.00000     -0.00000         0.007156      0.000000      0.000511
     -2.14122      0.00000      7.72607         0.007038      0.000000      0.000618
     -6.42366      0.00000      7.72607        -0.084292     -0.000000     -0.006700
     -2.14122     -4.28244      7.72607        -0.000151     -0.001589     -0.000509
     -6.42366      4.28244      0.00000        -0.000132     -0.001584     -0.000417
     -2.14122      4.28244      7.72607        -0.000151      0.001589     -0.000509
     -6.42366     -4.28244     -0.00000        -0.000132      0.001584     -0.000417
     -0.00000     -2.14122     11.58910        -0.005030      0.002976      0.003146
     -4.28244      6.42366      3.86303         0.010983     -0.000027      0.002772
     -0.00000     -2.14122      3.86303        -0.004934     -0.002903      0.003098
     -4.28244     -2.14122      3.86303        -0.000519     -0.000025     -0.001415
     -0.00000      2.14122     11.58910        -0.005030     -0.002976      0.003146
     -4.28244     -6.42365      3.86303         0.010983      0.000027      0.002772
     -0.00000      2.14122      3.86303        -0.004934      0.002903      0.003098
     -4.28244      2.14122      3.86303        -0.000519      0.000025     -0.001415
     -0.00000     -6.42365      7.72607        -0.005636     -0.000534     -0.005953
     -4.28244      2.14122     -0.00000         0.003455     -0.012387     -0.000452
     -0.00000      2.14122      7.72607         0.000373     -0.000037      0.000562
     -4.28244      2.14122      7.72607         0.003436      0.012411     -0.000468
     -0.00000     -2.14122      7.72607         0.000373      0.000037      0.000562
     -4.28244     -2.14122      7.72607         0.003436     -0.012411     -0.000468
     -0.00000      6.42366      7.72607        -0.005636      0.000534     -0.005953
     -4.28244     -2.14122      0.00000         0.003455      0.012387     -0.000452
     -6.42366      0.00000      3.86303        -0.003074      0.000000      0.000554
     -2.14122      0.00000     11.58910         0.002756      0.000000      0.005757
     -6.42365     -0.00000     -3.86303         0.002767      0.000000      0.005665
     -2.14122      0.00000      3.86303        -0.003141      0.000000      0.000494
     -6.42366      4.28244      3.86303         0.000069     -0.005725      0.000662
     -2.14122     -4.28244      3.86303        -0.000012     -0.005795      0.000699
     -6.42366     -4.28244      3.86303         0.000069      0.005725      0.000662
     -2.14122      4.28244      3.86303        -0.000012      0.005795      0.000699
     -2.14122     -6.42365      5.83639         0.003331     -0.007138      0.003703
     -6.42366      2.14122     -1.88967         0.000688      0.000043     -0.005510
     -2.14122      2.14122      5.83639        -0.000668      0.001223     -0.007540
     -6.42366      2.14122      5.83639        -0.004170     -0.000506     -0.011859
     -2.14122     -2.14122      5.83639        -0.000668     -0.001223     -0.007540
     -6.42366     -2.14122      5.83639        -0.004170      0.000506     -0.011859
     -2.14122      6.42366      5.83639         0.003331      0.007138      0.003703
     -6.42366     -2.14122     -1.88967         0.000688     -0.000043     -0.005510
     -0.00000      0.00000      9.69943         0.000267     -0.000000     -0.005146
     -4.28244      0.00000      9.69943         0.006667     -0.000000     -0.000402
     -0.00000      0.00000      1.97336        -0.014029     -0.000000     -0.279594
     -4.28244      0.00000      1.97336         0.004385     -0.000000     -0.015451
     -0.00000      4.28244      9.69943        -0.001159     -0.001148     -0.007996
     -4.28244     -4.28244      1.97336         0.000157      0.002132     -0.007487
     -0.00000     -4.28244      9.69943        -0.001159      0.001148     -0.007996
     -4.28244      4.28244      1.97336         0.000157     -0.002132     -0.007487
     -0.01485     -0.00000     -0.01340         0.289861      0.000000      0.596024
     -4.28244      0.00000      0.00000        -0.064745      0.000000      0.003254
     -0.00000      0.00000      7.72607        -0.008627     -0.000000     -0.005332
     -4.28244      0.00000      7.72607        -0.064337      0.000000      0.003026
     -0.00000     -4.28244      7.72607         0.003985     -0.000315      0.003162
     -4.28244      4.28244      0.00000        -0.003937      0.019305      0.001886
     -0.00000      4.28244      7.72607         0.003985      0.000315      0.003162
     -4.28244     -4.28244      0.00000        -0.003937     -0.019305      0.001886
     -6.42366     -2.14122      3.86303         0.009995     -0.008772      0.001560
     -2.14122      6.42366      3.86303        -0.010157     -0.011453     -0.021001
     -6.42365     -2.14122     -3.86303        -0.010216      0.011238     -0.020680
     -2.14122     -2.14122      3.86303         0.009988      0.008846      0.001491
     -6.42366      2.14122      3.86303         0.009995      0.008772      0.001560
     -2.14122     -6.42365      3.86303        -0.010157      0.011453     -0.021001
     -6.42365      2.14122     -3.86303        -0.010216     -0.011238     -0.020680
     -2.14122      2.14122      3.86303         0.009988     -0.008846      0.001491
 -----------------------------------------------------------------------------------
    total drift:                               -0.003230     -0.000000      0.000407
```

## Frequencies at the wave vectors that the supercell holds, in THz

(0.000, 0.000, 0.500): 0.72 0.72 2.03 3.38 3.38 3.50 3.50 4.38 5.68 5.72 5.72 14.24 14.24 16.82 18.42

(0.500, 0.000, 0.250): 0.81 1.44 2.27 3.60 3.98 4.53 4.68 4.69 5.17 6.37 6.41 14.23 14.49 17.11 18.18

(0.250, −0.250, −0.250): 1.44 2.70 3.09 3.37 3.78 3.83 4.34 4.40 5.44 6.36 6.46 13.52 14.53 17.22 18.36

(0.500, 0.500, 0.500): 1.63 2.11 2.77 3.00 3.91 4.84 4.86 5.28 5.62 6.87 7.07 12.73 14.59 17.55 18.14

Further known sources of error: the electrons' incomplete convergence; the phonons' missing dipole–dipole term.
